# Searches of neighbouring compositions: BaTi4Ge8

DFT here is VASP in r²SCAN+rVV10. “The potential” is a learned interatomic potential.

BaTi4Ge10, as DFT relaxed it:
Cmcm; a 3.669, b 40.684, c 7.311, α 90.0, β 90.0, γ 90.0
Ba 4c 0.000 0.983 0.250
Ti 4c 0.500 0.888 0.250
Ti 8f 0.000 0.787 0.000
Ti 4c 0.000 0.613 0.250
Ge 4c 0.000 0.838 0.250
Ge 8f 0.500 0.838 0.001
Ge 4c 0.500 0.772 0.250
Ge 4c 0.000 0.728 0.250
Ge 4c 0.500 0.662 0.250
Ge 8f 0.500 0.592 0.004
Ge 8f 0.000 0.552 0.073
Ba has 8 neighbours at 3.31–3.90 Å; Ti has 12 or 14 neighbours at 2.66–4.27 Å; Ge has 7 or 8 neighbours at 2.51–3.58 Å.

The relaxation of BaTi4Ge10 on the coarser k-mesh, printed by the script:
step   energy/eV  volume/Å³  force/(eV/Å)  pressure/GPa  cycles
   1  -456.18922    544.642        0.1879        -0.429      17
   2  -456.24066    543.951        0.0679         0.124      19
   3   -456.2453    544.794        0.0342         -0.59      13
   4   -456.2287    542.701        0.0836         0.723      16
   5  -456.24356    543.747        0.0129         0.376      18
   6   -456.2446    544.144        0.0063         0.303      21
   7  -456.24515    545.655        0.0075        -0.001      17

VASP's OSZICAR for BaTi4Ge10, on the final 9×5×2 k-mesh:
       N       E                     dE             d eps       ncg     rms          rms(c)
DAV:   1    -0.459618244238E+03   -0.45962E+03   -0.17233E+01 20344   0.354E+01    0.427E+00
DAV:   2    -0.468927308917E+03   -0.93091E+01   -0.32865E+01 22328   0.416E+01    0.159E+01
DAV:   3    -0.455999415877E+03    0.12928E+02   -0.30558E+01 23832   0.255E+01    0.523E+00
DAV:   4    -0.456331609116E+03   -0.33219E+00   -0.34879E+00 23792   0.118E+01    0.198E+00
DAV:   5    -0.456351456549E+03   -0.19847E-01   -0.72625E-01 23896   0.600E+00    0.176E+00
DAV:   6    -0.456348445362E+03    0.30112E-02   -0.20676E-01 25752   0.351E+00    0.163E+00
DAV:   7    -0.456351645180E+03   -0.31998E-02   -0.69106E-02 25776   0.222E+00    0.115E+00
DAV:   8    -0.456341241366E+03    0.10404E-01   -0.12400E-01 21928   0.262E+00    0.531E-01
DAV:   9    -0.456341556543E+03   -0.31518E-03   -0.30783E-02 22440   0.193E+00    0.235E-01
DAV:  10    -0.456342491602E+03   -0.93506E-03   -0.91374E-03 27184   0.530E-01    0.310E-01
DAV:  11    -0.456342587259E+03   -0.95656E-04   -0.10323E-03 24416   0.247E-01    0.357E-01
DAV:  12    -0.456342669373E+03   -0.82115E-04   -0.45187E-04 20832   0.652E-01    0.240E-01
DAV:  13    -0.456343036606E+03   -0.36723E-03   -0.28260E-03 20368   0.154E+00    0.561E-01
DAV:  14    -0.456343078032E+03   -0.41427E-04   -0.32878E-03 21568   0.464E-01    0.832E-01
DAV:  15    -0.456342947099E+03    0.13093E-03   -0.61535E-04 24528   0.213E-01    0.775E-01
DAV:  16    -0.456342853193E+03    0.93906E-04   -0.86376E-05 14616   0.104E-01    0.744E-01
DAV:  17    -0.456342561487E+03    0.29171E-03   -0.18642E-04 20440   0.311E-01    0.642E-01
DAV:  18    -0.456342230742E+03    0.33074E-03   -0.10173E-03 21368   0.842E-01    0.383E-01
DAV:  19    -0.456342335345E+03   -0.10460E-03   -0.10719E-03 18656   0.249E-01    0.298E-01
DAV:  20    -0.456342358481E+03   -0.23135E-04   -0.16451E-04 14080   0.143E-01    0.302E-01
DAV:  21    -0.456342360875E+03   -0.23940E-05   -0.19101E-05 11464   0.628E-02
   1 F= -.45634236E+03 E0= -.45632235E+03  d E =-.400295E-01

BaTi5Ge8, as DFT relaxed it:
P4/mbm; a 6.635, b 6.635, c 12.357, α 90.0, β 90.0, γ 90.0
Ba 2b 0.000 0.000 0.500
Ti 2a 0.500 0.500 0.000
Ti 8k 0.837 0.663 0.144
Ge 4g 0.863 0.363 0.000
Ge 8k 0.362 0.138 0.311
Ge 4e 0.500 0.500 0.214
Ba has 14 neighbours at 3.47–4.69 Å; Ti has 14 or 15 neighbours at 2.58–3.51 Å; Ge has 6 to 9 neighbours at 2.56–3.54 Å.

The relaxation of BaTi5Ge8 on the coarser k-mesh, printed by the script:
step   energy/eV  volume/Å³  force/(eV/Å)  pressure/GPa  cycles
   1  -434.08499    544.642        0.1791        -0.468      22
   2  -434.04639    555.599        0.1867        -1.848      19
   3  -434.17938     545.41        0.1089         0.073      14
   4  -434.19431    546.312         0.028         0.066      14
   5   -434.1952    546.601        0.0059        -0.078      13
   6  -434.60957    546.601        0.2888        -0.157      17
   7  -434.59002    535.733        0.2865         1.314      12
   8   -434.7118    543.347        0.0841         0.054      17
   9  -434.71486    543.318        0.0048         0.157      18
  10  -434.71497    544.237        0.0086          0.14      13
  11  -434.71097    546.785        0.0043        -0.351      16
  12   -434.7148    544.719         0.002        -0.154      13
  13  -434.71477    544.386        0.0053        -0.191      18
  14    -434.715    544.276         0.004         0.316      21
  15  -434.69234    544.276        0.0379         0.023      16
  16   -434.6401    555.226        0.0501        -1.422      16
  17  -434.69438    544.006        0.0068        -0.007      12

VASP's OSZICAR for BaTi5Ge8, on the final 5×5×3 k-mesh:
       N       E                     dE             d eps       ncg     rms          rms(c)
DAV:   1    -0.434746565948E+03   -0.43475E+03   -0.84787E+00  7380   0.195E+01    0.164E+00
DAV:   2    -0.434708021080E+03    0.38545E-01   -0.14404E+00  9610   0.108E+01    0.162E+00
DAV:   3    -0.434736341785E+03   -0.28321E-01   -0.38256E-01 10320   0.322E+00    0.229E+00
DAV:   4    -0.434741000684E+03   -0.46589E-02   -0.44498E-02 10020   0.126E+00    0.267E+00
DAV:   5    -0.434751406173E+03   -0.10405E-01   -0.64925E-02  7860   0.189E+00    0.139E+00
DAV:   6    -0.434741889973E+03    0.95162E-02   -0.37270E-02  9350   0.156E+00    0.755E-01
DAV:   7    -0.434742802188E+03   -0.91221E-03   -0.13739E-02  9670   0.567E-01    0.560E-01
DAV:   8    -0.434742969546E+03   -0.16736E-03   -0.27754E-03  9890   0.272E-01    0.394E-01
DAV:   9    -0.434742882799E+03    0.86747E-04   -0.65779E-04  8630   0.139E-01    0.259E-01
DAV:  10    -0.434742546406E+03    0.33639E-03   -0.94310E-04  7930   0.220E-01    0.160E-01
DAV:  11    -0.434742553896E+03   -0.74895E-05   -0.35402E-04  8510   0.109E-01    0.123E-01
DAV:  12    -0.434742550075E+03    0.38209E-05   -0.81132E-05  5420   0.553E-02
   1 F= -.43474255E+03 E0= -.43471393E+03  d E =-.572375E-01

BaTi6Ge13, as DFT relaxed it:
Amm2; a 3.645, b 3.662, c 52.694, α 90.0, β 90.0, γ 90.0
Ba 2b 0.500 0.500 0.294
Ti 2b 0.500 0.500 0.468
Ti 2a 0.000 0.500 0.046
Ti 2a 0.000 0.000 0.103
Ti 2b 0.500 0.500 0.181
Ti 2b 0.500 0.000 0.373
Ti 2a 0.000 0.500 0.413
Ge 2b 0.500 0.500 0.092
Ge 2b 0.500 0.000 0.058
Ge 2b 0.500 0.000 0.143
Ge 2b 0.500 0.500 0.007
Ge 2a 0.000 0.000 0.007
Ge 2a 0.000 0.500 0.143
Ge 2a 0.000 0.000 0.455
Ge 2a 0.000 0.500 0.364
Ge 2a 0.000 0.000 0.333
Ge 2a 0.000 0.000 0.249
Ge 2b 0.500 0.500 0.230
Ge 2b 0.500 0.000 0.421
Ge 2a 0.000 0.000 0.200
Ba has 9 neighbours at 3.29–3.66 Å; Ti has 9 to 16 neighbours at 2.55–3.66 Å; Ge has 2 to 9 neighbours at 2.45–3.49 Å.

The relaxation of BaTi6Ge13 on the coarser k-mesh, printed by the script:
step   energy/eV  volume/Å³  force/(eV/Å)  pressure/GPa  cycles
   1  -300.16143    352.773        0.2087        -0.472      54
   2    -300.174    351.464        0.0316         0.019      17
   3  -300.17469    351.503        0.0187         0.035      22
   4  -300.17514    351.591        0.0221         2.561      15
   5  -300.02948     354.43        0.9937        -0.882      21
   6  -300.17235    352.191        0.1084        -0.214      21
   7  -300.17478    352.011        0.0404         0.022      16
   8  -300.17494    351.866        0.0285        -0.016      22
   9  -300.17501    351.816        0.0139          0.29      22
  10  -300.17509    351.865        0.0144         0.429      21
  11  -300.17508    351.591        0.0102        -0.134      50
  12  -300.17515    351.115        0.0075         1.743      16
  13  -300.17505    351.557        0.0037          0.07      21
  14  -300.18041    351.557        0.1407         -0.42      71
  15  -300.18309    350.076        0.0304         0.592      17
  16  -300.18506    351.225         0.022         0.291      18
  17  -300.18457    352.351        0.0089        -0.272      21
  18  -300.18507    351.791        0.0065         0.127      19
  19  -300.18502    351.969         0.003         0.376      28
  20  -300.15947    356.768        0.0614        -1.296      19
  21  -300.18302    353.015         0.006         -0.43      16
  22  -300.18448    352.456        0.0021        -0.246      21
  23  -300.18472    352.263        0.0019        -0.805      22
  24  -300.17868    348.873        0.0252         0.621      18
  25  -300.18387    350.334        0.0047         0.758      18
  26  -300.08435    362.195        0.0889        -2.834      20
  27   -300.1838    352.768        0.0063        -0.291      18
  28  -300.18484    352.093        0.0059        -0.113      17
  29   -300.1852    351.623        0.0107         0.081      20
  30  -300.18573    351.816        0.0129         6.039      15
  31  -299.95308    367.605        0.2245        -4.009      20
  32  -300.10504    360.981        0.0886        -2.493      18
  33  -300.18293    350.968        0.0978         0.201      19
  34  -300.18456    352.005        0.0579        -0.109      17
  35  -300.18488     351.92        0.0249         0.758      19
  36   -300.1724    351.816        0.1458         0.751      51
  37  -300.16501    354.499        0.0597        -0.774      19
  38  -300.17189     353.13        0.0331        -0.387      19
  39   -300.1749    351.738        0.0122         0.139      17
  40  -300.17497    352.066        0.0139          1.49      15
  41  -300.01801     362.77        0.2395        -3.134      19
  42  -300.16266    355.053        0.0452        -0.975      18
  43  -300.17022    353.817        0.0167        -0.573      18
  44  -300.17466     352.17        0.0136        -0.027      18
  45  -300.17867     352.17        0.1579        -0.107      58
  46  -300.18483     351.74        0.0438         0.187      17
  47   -300.1847    352.233        0.0175        -0.075      23
  48  -300.18486    352.061        0.0034         -0.18      19
  49  -300.05001    343.543        0.5764         2.543      18
  50  -300.18509    351.719        0.0169         0.016      19

VASP's OSZICAR for BaTi6Ge13, on the final 9×9×2 k-mesh:
       N       E                     dE             d eps       ncg     rms          rms(c)
DAV:   1    -0.316349680936E+03   -0.31635E+03   -0.61922E+01 24708   0.775E+01    0.226E+01
DAV:   2    -0.120328622337E+04   -0.88694E+03   -0.37993E+03 31359   0.269E+02    0.124E+02
DAV:   3    -0.383094467771E+03    0.82019E+03   -0.69553E+02 30426   0.257E+02    0.615E+01
DAV:   4    -0.275817602235E+03    0.10728E+03   -0.45603E+02 30468   0.100E+02    0.365E+01
DAV:   5    -0.292935012992E+03   -0.17117E+02   -0.37103E+02 28650   0.850E+01    0.171E+01
DAV:   6    -0.300721120516E+03   -0.77861E+01   -0.15898E+02 30972   0.529E+01    0.132E+01
DAV:   7    -0.301973846924E+03   -0.12527E+01   -0.35587E+01 29964   0.229E+01    0.114E+01
DAV:   8    -0.301586479529E+03    0.38737E+00   -0.10963E+01 30360   0.152E+01    0.952E+00
DAV:   9    -0.301159418707E+03    0.42706E+00   -0.48528E+00 29532   0.106E+01    0.775E+00
DAV:  10    -0.300522302166E+03    0.63712E+00   -0.52759E+00 27156   0.150E+01    0.527E+00
DAV:  11    -0.300760771112E+03   -0.23847E+00   -0.34041E+00 28704   0.109E+01    0.440E+00
DAV:  12    -0.300729721851E+03    0.31049E-01   -0.89888E-01 29919   0.472E+00    0.398E+00
DAV:  13    -0.300645215807E+03    0.84506E-01   -0.18408E-01 30027   0.205E+00    0.354E+00
DAV:  14    -0.300595640880E+03    0.49575E-01   -0.12337E-01 27228   0.215E+00    0.339E+00
DAV:  15    -0.300454675410E+03    0.14097E+00   -0.40402E-01 27768   0.370E+00    0.302E+00
DAV:  16    -0.300289433819E+03    0.16524E+00   -0.21801E-01 27885   0.413E+00    0.202E+00
DAV:  17    -0.300237002591E+03    0.52431E-01   -0.38118E-01 28074   0.356E+00    0.126E+00
DAV:  18    -0.300244107698E+03   -0.71051E-02   -0.54010E-02 28002   0.128E+00    0.121E+00
DAV:  19    -0.300247017968E+03   -0.29103E-02   -0.10269E-02 28659   0.674E-01    0.120E+00
DAV:  20    -0.300247474546E+03   -0.45658E-03   -0.32080E-03 26022   0.662E-01    0.122E+00
DAV:  21    -0.300249636875E+03   -0.21623E-02   -0.23361E-03 24069   0.585E-01    0.122E+00
DAV:  22    -0.300247361327E+03    0.22755E-02   -0.13546E-03 24159   0.739E-01    0.119E+00
DAV:  23    -0.300258907815E+03   -0.11546E-01   -0.25668E-01 23790   0.106E+01    0.197E+00
DAV:  24    -0.300238874210E+03    0.20034E-01   -0.44476E-02 24294   0.279E+00    0.154E+00
DAV:  25    -0.300235735516E+03    0.31387E-02   -0.93746E-03 26094   0.794E-01    0.151E+00
DAV:  26    -0.300235818727E+03   -0.83212E-04   -0.20253E-03 30819   0.313E-01    0.150E+00
DAV:  27    -0.300236474662E+03   -0.65593E-03   -0.41441E-04 24501   0.270E-01    0.152E+00
DAV:  28    -0.300224956667E+03    0.11518E-01   -0.59708E-03 22620   0.136E+00    0.120E+00
DAV:  29    -0.300203685459E+03    0.21271E-01   -0.42938E-02 23790   0.266E+00    0.614E-01
DAV:  30    -0.300206411637E+03   -0.27262E-02   -0.12613E-02 23556   0.143E+00    0.762E-01
DAV:  31    -0.300206452191E+03   -0.40554E-04   -0.24389E-03 26337   0.448E-01    0.737E-01
DAV:  32    -0.300208701663E+03   -0.22495E-02   -0.18475E-03 23214   0.937E-01    0.806E-01
DAV:  33    -0.300204530609E+03    0.41711E-02   -0.51906E-03 23736   0.140E+00    0.516E-01
DAV:  34    -0.300202560524E+03    0.19701E-02   -0.54001E-03 24654   0.129E+00    0.432E-01
DAV:  35    -0.300202664407E+03   -0.10388E-03   -0.15770E-03 28092   0.355E-01    0.465E-01
DAV:  36    -0.300202413650E+03    0.25076E-03   -0.30205E-04 27570   0.240E-01    0.470E-01
DAV:  37    -0.300202455624E+03   -0.41974E-04   -0.13595E-04 26850   0.786E-02    0.469E-01
DAV:  38    -0.300202430806E+03    0.24819E-04   -0.11608E-05 14007   0.462E-02    0.470E-01
DAV:  39    -0.300202427146E+03    0.36598E-05   -0.40447E-06 12279   0.473E-02
   1 F= -.30020243E+03 E0= -.30018643E+03  d E =-.319974E-01

The lowest states of the two searches for BaTi5Ge10, in the potential:
group  atoms  Å³/atom  meV/atom
Amm2      16    17.95       0.0
Amm2      16    17.95       0.8
P1        32    18.44       2.1
C2/m      32    19.01      13.9
P1        32    19.03      16.4
Fmm2      64    17.93      18.3
Cm        32    17.97      25.8
Cm        32    17.98      25.9
C2        32    18.27      26.4
P1        64    18.56      32.7
Cm        32    17.93      35.0
P1        32    18.01      35.7

The lowest of them:
Amm2; a 3.710, b 3.707, c 41.763, α 90.0, β 90.0, γ 90.0
Ba 2a 0.000 0.000 0.323
Ti 2b 0.500 0.000 0.134
Ti 2a 0.000 0.500 0.036
Ti 2b 0.500 0.500 0.203
Ti 2a 0.000 0.500 0.418
Ti 2b 0.500 0.000 0.469
Ge 2a 0.000 0.500 0.479
Ge 2a 0.000 0.500 0.149
Ge 2a 0.000 0.500 0.255
Ge 2a 0.000 0.000 0.085
Ge 2b 0.500 0.500 0.368
Ge 2b 0.500 0.000 0.255
Ge 2b 0.500 0.500 0.085
Ge 2b 0.500 0.000 0.407
Ge 2b 0.500 0.000 0.021
Ge 2a 0.000 0.000 0.192
Ba has 12 neighbours at 3.23–3.71 Å; Ti has 11 to 13 neighbours at 2.55–3.43 Å; Ge has 7 to 9 neighbours at 2.46–3.40 Å.

The lowest states of the two searches for BaTi6Ge12, in the potential:
group  atoms  Å³/atom  meV/atom
P1        38    18.46       0.0
P1        38    18.43       4.2
P1        38    18.45       5.0
P1        38    18.55       6.9
P1        38    18.50       7.8
P1        38    18.42       8.0
Pm        19    18.36      17.7
Pm        19    18.49      18.3
P-6       19    18.36      18.4
R-3       19    17.75      19.5
P1        19    18.59      20.6
P1        19    18.62      24.4

The lowest of them:
P1; a 5.028, b 5.064, c 27.666, α 94.4, β 92.6, γ 90.3
Ba 0.111 0.289 0.172
Ba 0.755 0.999 0.688
Ti 0.799 0.778 0.990
Ti 0.885 0.981 0.302
Ti 0.421 0.799 0.354
Ti 0.706 0.100 0.470
Ti 0.337 0.594 0.042
Ti 0.163 0.289 0.410
Ti 0.449 0.592 0.527
Ti 0.233 0.663 0.772
Ti 0.761 0.977 0.816
Ti 0.064 0.273 0.933
Ti 0.991 0.415 0.580
Ti 0.515 0.465 0.873
Ge 0.608 0.106 0.065
Ge 0.525 0.783 0.130
Ge 0.364 0.003 0.269
Ge 0.651 0.277 0.378
Ge 0.436 0.694 0.440
Ge 0.220 0.113 0.503
Ge 0.124 0.126 0.029
Ge 0.858 0.573 0.074
Ge 0.097 0.449 0.315
Ge 0.938 0.573 0.489
Ge 0.613 0.470 0.279
Ge 0.933 0.813 0.392
Ge 0.247 0.901 0.603
Ge 0.209 0.564 0.675
Ge 0.718 0.489 0.773
Ge 0.008 0.474 0.848
Ge 0.773 0.883 0.903
Ge 0.574 0.301 0.966
Ge 0.771 0.949 0.564
Ge 0.509 0.393 0.610
Ge 0.280 0.154 0.769
Ge 0.284 0.758 0.952
Ge 0.696 0.792 0.213
Ge 0.289 0.978 0.857
Ba has 16 or 20 neighbours at 3.19–5.06 Å; Ti has 11 to 13 neighbours at 2.48–4.00 Å; Ge has 4 to 8 neighbours at 2.42–3.86 Å.

The lowest states of the two searches for BaTi8Ge16, in the potential:
group  atoms  Å³/atom  meV/atom
P1        25    17.77       0.0
P1        50    17.74       0.1
P1        25    17.70       0.4
P1        50    17.78      11.7
P1        25    17.75      12.4
P1        50    17.78      16.3
P1        25    18.13      78.2
P1        25    18.03      79.6
P1        25    17.89      80.6
P1        50    18.00      80.7
P1        50    18.00      81.3
P1        50    17.95      81.5

The lowest of them:
P1; a 5.149, b 7.345, c 12.018, α 84.7, β 84.2, γ 80.1
Ba 0.383 0.783 0.384
Ti 0.876 0.510 0.620
Ti 0.351 0.431 0.825
Ti 0.755 0.194 0.461
Ti 0.153 0.912 0.089
Ti 0.289 0.246 0.251
Ti 0.227 0.082 0.681
Ti 0.700 0.987 0.891
Ti 0.842 0.335 0.042
Ge 0.397 0.445 0.594
Ge 0.693 0.421 0.252
Ge 0.538 0.754 0.752
Ge 0.871 0.356 0.822
Ge 0.049 0.757 0.742
Ge 0.628 0.950 0.123
Ge 0.873 0.068 0.263
Ge 0.111 0.584 0.184
Ge 0.702 0.164 0.686
Ge 0.178 0.074 0.896
Ge 0.815 0.859 0.548
Ge 0.514 0.658 0.978
Ge 0.961 0.505 0.397
Ge 0.010 0.664 0.963
Ge 0.253 0.206 0.470
Ge 0.366 0.258 0.033
Ba has 18 neighbours at 3.21–4.29 Å; Ti has 10 to 16 neighbours at 2.52–4.14 Å; Ge has 4 to 8 neighbours at 2.50–3.66 Å.

The lowest states of the two searches for BaTi8Ge17, in the potential:
group  atoms  Å³/atom  meV/atom
P1        52    18.09       0.0
P1        52    18.03       0.9
P1        52    17.27       3.4
P1        26    17.97       4.6
P1        52    18.26       5.8
P1        52    18.01       8.6
P1        52    18.01      10.0
P1        26    18.00      12.7
P1        52    18.06      15.3
P1        26    18.25      17.8
C2        26    18.13      19.3
P1        52    18.49      19.8

The lowest of them:
P1; a 5.130, b 5.130, c 35.912, α 85.9, β 85.9, γ 89.5
Ba 0.656 0.406 0.001
Ba 0.621 0.875 0.485
Ti 0.815 0.535 0.216
Ti 0.956 0.204 0.900
Ti 0.355 0.608 0.101
Ti 0.010 0.764 0.784
Ti 0.288 0.064 0.216
Ti 0.450 0.711 0.900
Ti 0.862 0.104 0.101
Ti 0.510 0.265 0.784
Ti 0.302 0.056 0.700
Ti 0.250 0.498 0.377
Ti 0.865 0.119 0.584
Ti 0.512 0.262 0.297
Ti 0.802 0.555 0.700
Ti 0.688 0.937 0.379
Ti 0.354 0.608 0.585
Ti 0.013 0.761 0.297
Ge 0.865 0.613 0.082
Ge 0.580 0.828 0.159
Ge 0.231 0.986 0.843
Ge 0.580 0.328 0.159
Ge 0.731 0.986 0.842
Ge 0.171 0.925 0.965
Ge 0.019 0.273 0.767
Ge 0.317 0.566 0.238
Ge 0.941 0.695 0.920
Ge 0.371 0.118 0.082
Ge 0.080 0.328 0.159
Ge 0.731 0.486 0.843
Ge 0.080 0.828 0.159
Ge 0.231 0.486 0.842
Ge 0.518 0.773 0.767
Ge 0.764 0.012 0.239
Ge 0.446 0.200 0.920
Ge 0.372 0.120 0.565
Ge 0.080 0.334 0.642
Ge 0.784 0.432 0.351
Ge 0.081 0.835 0.642
Ge 0.156 0.914 0.421
Ge 0.141 0.888 0.036
Ge 0.506 0.754 0.312
Ge 0.793 0.047 0.717
Ge 0.120 0.369 0.448
Ge 0.867 0.625 0.565
Ge 0.581 0.834 0.642
Ge 0.183 0.032 0.352
Ge 0.581 0.334 0.642
Ge 0.133 0.386 0.518
Ge 0.021 0.269 0.279
Ge 0.293 0.547 0.717
Ge 0.666 0.410 0.421
Ba has 20 or 21 neighbours at 3.38–5.13 Å; Ti has 11 to 15 neighbours at 2.62–4.14 Å; Ge has 5 to 9 neighbours at 2.46–4.02 Å.

The lowest states of the two searches for BaTi6Ge13, in the potential:
group  atoms  Å³/atom  meV/atom
Amm2      20    17.64       0.0
Cm        40    17.98       8.5
Pm        40    17.98      22.2
Cm        40    18.20      22.3
Cm        40    17.95      24.8
Amm2      20    17.63      25.1
P1        40    18.18      45.4
P1        40    18.68      45.4
P1        40    18.53      46.7
P1        40    18.45      47.4
P1        40    18.52      47.5
P1        40    18.71      47.6

The lowest of them:
Amm2; a 3.665, b 3.670, c 52.459, α 90.0, β 90.0, γ 90.0
Ba 2b 0.500 0.000 0.206
Ti 2b 0.500 0.000 0.032
Ti 2a 0.000 0.000 0.454
Ti 2a 0.000 0.500 0.397
Ti 2b 0.500 0.000 0.319
Ti 2b 0.500 0.500 0.127
Ti 2a 0.000 0.000 0.087
Ge 2b 0.500 0.000 0.408
Ge 2b 0.500 0.500 0.442
Ge 2b 0.500 0.500 0.357
Ge 2b 0.500 0.000 0.493
Ge 2a 0.000 0.500 0.493
Ge 2a 0.000 0.000 0.357
Ge 2a 0.000 0.500 0.045
Ge 2a 0.000 0.000 0.136
Ge 2a 0.000 0.500 0.167
Ge 2a 0.000 0.500 0.250
Ge 2b 0.500 0.000 0.270
Ge 2b 0.500 0.500 0.078
Ge 2a 0.000 0.500 0.300
Ba has 9 neighbours at 3.28–3.67 Å; Ti has 9 to 14 neighbours at 2.55–3.66 Å; Ge has 2 to 9 neighbours at 2.46–3.47 Å.

The lowest states of the two searches for BaTi4Ge9, in the potential:
group  atoms  Å³/atom  meV/atom
Cm        56    18.32       0.0
Amm2      56    18.32       0.7
Pm        28    18.34       5.5
P21/m     28    18.27       5.9
P21/m     28    18.39       6.4
Cm        56    18.41       8.5
Pm        56    18.81      15.5
Cc        56    18.64      17.2
P1        56    19.13      20.1
P1        56    19.14      20.9
Pm        56    18.79      22.9
P1        56    19.12      23.0

The lowest of them:
Cm; a 76.138, b 3.684, c 7.335, α 90.0, β 94.4, γ 90.0
Ba 2a 0.527 0.000 0.962
Ba 2a 0.775 0.500 0.663
Ba 2a 0.509 0.000 0.447
Ba 2a 0.792 0.500 0.180
Ti 2a 0.958 0.000 0.907
Ti 2a 0.576 0.500 0.001
Ti 2a 0.631 0.000 0.796
Ti 2a 0.905 0.500 0.611
Ti 2a 0.725 0.000 0.620
Ti 2a 0.833 0.500 0.577
Ti 2a 0.868 0.000 0.582
Ti 2a 0.670 0.500 0.826
Ti 2a 0.960 0.000 0.408
Ti 2a 0.578 0.500 0.502
Ti 2a 0.631 0.000 0.294
Ti 2a 0.905 0.500 0.118
Ti 2a 0.723 0.000 0.119
Ti 2a 0.836 0.500 0.050
Ti 2a 0.869 0.000 0.089
Ti 2a 0.670 0.500 0.327
Ge 2a 0.991 0.000 0.755
Ge 2a 0.932 0.000 0.633
Ge 2a 0.604 0.500 0.774
Ge 2a 0.567 0.000 0.738
Ge 2a 0.969 0.500 0.672
Ge 2a 0.639 0.500 0.551
Ge 2a 0.898 0.000 0.858
Ge 2a 0.932 0.500 0.886
Ge 2a 0.604 0.000 0.523
Ge 2a 0.756 0.000 0.972
Ge 2a 0.697 0.000 0.847
Ge 2a 0.545 0.500 0.654
Ge 2a 0.812 0.000 0.861
Ge 2a 0.735 0.500 0.884
Ge 2a 0.874 0.500 0.840
Ge 2a 0.662 0.000 0.570
Ge 2a 0.698 0.500 0.599
Ge 2a 0.844 0.000 0.821
Ge 2a 0.991 0.000 0.111
Ge 2a 0.932 0.000 0.139
Ge 2a 0.604 0.500 0.272
Ge 2a 0.567 0.000 0.250
Ge 2a 0.969 0.500 0.159
Ge 2a 0.639 0.500 0.051
Ge 2a 0.894 0.000 0.358
Ge 2a 0.932 0.500 0.386
Ge 2a 0.603 0.000 0.023
Ge 2a 0.756 0.000 0.326
Ge 2a 0.697 0.000 0.350
Ge 2a 0.545 0.500 0.298
Ge 2a 0.807 0.000 0.518
Ge 2a 0.734 0.500 0.372
Ge 2a 0.864 0.500 0.334
Ge 2a 0.662 0.000 0.070
Ge 2a 0.697 0.500 0.098
Ge 2a 0.836 0.000 0.314
Ba has 8 to 10 neighbours at 3.25–3.91 Å; Ti has 11 to 14 neighbours at 2.59–4.24 Å; Ge has 6 to 10 neighbours at 2.51–3.62 Å.

The lowest states of the two searches for BaTi4Ge10, in the potential:
group  atoms  Å³/atom  meV/atom
Cmcm      30    18.16       0.0
C2/m      45    18.17       7.3
Pm        30    18.17      15.3
Cm        45    18.41      21.5
P1        60    18.37      26.6
Pm        45    18.29      27.4
P-6m2     15    18.42      64.3
P1        15    19.44      90.9
P1        30    19.13      96.2
P1        30    19.17      99.0
Pm        30    18.57     100.4
Pm        15    18.71     102.6

The lowest of them:
Cmcm; a 3.695, b 40.249, c 7.325, α 90.0, β 90.0, γ 90.0
Ba 4c 0.000 0.983 0.250
Ti 4c 0.500 0.890 0.250
Ti 8f 0.000 0.787 0.001
Ti 4c 0.000 0.613 0.250
Ge 4c 0.000 0.839 0.250
Ge 8f 0.500 0.838 0.001
Ge 4c 0.500 0.772 0.250
Ge 4c 0.000 0.728 0.250
Ge 4c 0.500 0.662 0.250
Ge 8f 0.500 0.592 0.006
Ge 8f 0.000 0.551 0.072
Ba has 8 neighbours at 3.30–3.90 Å; Ti has 12 to 14 neighbours at 2.66–4.20 Å; Ge has 7 or 8 neighbours at 2.52–3.56 Å.

The lowest states of the two searches for BaTi5Ge8, in the potential:
group   atoms  Å³/atom  meV/atom
P4/mbm     28    19.45       0.0
Cm         28    18.60      12.9
P21        28    18.60      14.2
Cm         56    19.44      16.3
P1         28    19.12      24.2
P1         28    19.66      24.8
Amm2       14    18.24      40.4
Amm2       14    18.25      48.1
Pmm2       14    18.26      71.7
P-1        28    18.82      76.2
Imm2       14    18.28      77.7
Cm         28    18.27      77.7

The lowest of them:
P4/mbm; a 6.643, b 6.643, c 12.342, α 90.0, β 90.0, γ 90.0
Ba 2b 0.000 0.000 0.500
Ti 2a 0.500 0.500 0.000
Ti 8k 0.838 0.662 0.144
Ge 4g 0.864 0.364 0.000
Ge 8k 0.364 0.136 0.314
Ge 4e 0.500 0.500 0.216
Ba has 14 neighbours at 3.46–4.70 Å; Ti has 14 or 16 neighbours at 2.58–3.56 Å; Ge has 6 to 9 neighbours at 2.56–3.51 Å.

The lowest states of the two searches for BaTi5Ge9, in the potential:
group  atoms  Å³/atom  meV/atom
P-1       30    18.66       0.0
P1        60    18.21       0.8
P1        60    18.62       1.2
P1        60    18.61       1.5
P1        60    18.23       2.9
P1        60    18.66       3.3
P1        15    18.93       5.7
P-1       15    19.07       5.9
P1        30    18.64       5.9
P1        60    18.50       8.0
P1        30    18.64       8.4
P21/c     60    18.12      10.8

The lowest of them:
P-1; a 7.588, b 8.201, c 10.200, α 80.2, β 79.3, γ 64.4
Ba 2i 0.437 0.582 0.291
Ti 2i 0.826 0.995 0.971
Ti 2i 0.086 0.360 0.122
Ti 2i 0.537 0.023 0.252
Ti 2i 0.889 0.622 0.389
Ti 2i 0.830 0.995 0.455
Ge 2i 0.801 0.690 0.141
Ge 2i 0.814 0.356 0.969
Ge 2i 0.131 0.692 0.561
Ge 2i 0.163 0.032 0.286
Ge 2i 0.209 0.317 0.352
Ge 2i 0.779 0.203 0.197
Ge 2i 0.457 0.181 0.009
Ge 2i 0.971 0.862 0.218
Ge 2i 0.540 0.824 0.490
Ba has 18 neighbours at 3.23–4.39 Å; Ti has 11 to 13 neighbours at 2.54–4.01 Å; Ge has 6 to 10 neighbours at 2.46–3.63 Å.

The lowest states of the two searches for BaTi6Ge10, in the potential:
group  atoms  Å³/atom  meV/atom
P-1       17    18.43       0.0
P-1       17    18.43       0.0
P-1       34    18.62       7.2
P-1       34    18.57      12.6
P1        34    18.74      16.6
P1        17    18.96      17.2
P1        17    18.90      17.2
R-3m      17    18.22      19.3
R-3m      17    18.22      19.3
P1        34    18.69      20.1
P1        17    18.19      21.5
P1        17    18.60      22.5

The lowest of them:
P-1; a 5.075, b 7.038, c 9.836, α 100.6, β 103.8, γ 107.2
Ba 1h 0.500 0.500 0.500
Ti 2i 0.353 0.164 0.040
Ti 2i 0.877 0.606 0.188
Ti 2i 0.446 0.075 0.709
Ge 2i 0.187 0.710 0.713
Ge 2i 0.933 0.970 0.778
Ge 2i 0.344 0.536 0.147
Ge 2i 0.882 0.139 0.557
Ge 2i 0.151 0.766 0.002
Ba has 22 neighbours at 3.31–5.07 Å; Ti has 11 to 13 neighbours at 2.52–3.91 Å; Ge has 5 or 8 neighbours at 2.52–3.66 Å.

The lowest states of the two searches for BaTi6Ge8, in the potential:
group  atoms  Å³/atom  meV/atom
P-1       30    18.10       0.0
P-1       30    18.10       0.0
P-1       45    18.13       2.9
Pmm2      30    18.12       3.5
Pm        45    18.16       6.5
Cm        30    18.13      13.8
Cm        30    18.14      13.8
Pm        30    18.35      18.1
Pm        30    18.35      18.1
Cm        30    18.36      19.5
Pm        30    18.22      20.2
P1        30    18.37      23.1

The lowest of them:
P-1; a 3.702, b 7.219, c 20.483, α 95.1, β 95.2, γ 90.0
Ba 2i 0.483 0.742 0.968
Ti 2i 0.894 0.698 0.790
Ti 2i 0.111 0.805 0.220
Ti 2i 0.776 0.886 0.553
Ti 2i 0.224 0.610 0.448
Ti 2i 0.342 0.923 0.686
Ti 2i 0.658 0.580 0.314
Ge 2i 0.053 0.588 0.104
Ge 2i 0.594 0.550 0.186
Ge 2i 0.406 0.958 0.814
Ge 2i 0.947 0.036 0.896
Ge 2i 0.287 0.643 0.575
Ge 2i 0.172 0.835 0.343
Ge 2i 0.714 0.857 0.428
Ge 2i 0.831 0.666 0.663
Ba has 8 neighbours at 3.26–3.84 Å; Ti has 11 to 14 neighbours at 2.49–4.07 Å; Ge has 8 or 9 neighbours at 2.49–3.62 Å.

The lowest states of the two searches for BaTi8Ge12, in the potential:
group  atoms  Å³/atom  meV/atom
Imm2      42    17.52       0.0
P1        42    17.58       7.2
Cm        42    17.45      16.6
P1        42    17.82      19.2
Amm2      21    17.45      19.8
P1        42    17.56      19.9
R3        21    18.48      36.5
P-1       42    18.49      38.0
P1        21    18.25      41.1
P1        21    17.87      46.9
P1        21    18.27      48.7
Cm        21    17.98      50.7

The lowest of them:
Imm2; a 3.684, b 7.313, c 54.615, α 90.0, β 90.0, γ 90.0
Ba 2a 0.000 0.000 0.059
Ba 2b 0.000 0.500 0.042
Ti 4d 0.000 0.748 0.167
Ti 4d 0.500 0.752 0.216
Ti 4d 0.000 0.750 0.307
Ti 4d 0.500 0.755 0.473
Ti 2a 0.000 0.000 0.255
Ti 2b 0.500 0.000 0.382
Ti 2b 0.500 0.000 0.128
Ti 2a 0.000 0.000 0.436
Ti 2b 0.000 0.500 0.255
Ti 2a 0.500 0.500 0.382
Ti 2a 0.500 0.500 0.131
Ti 2b 0.000 0.500 0.433
Ge 4d 0.000 0.748 0.119
Ge 4d 0.500 0.750 0.263
Ge 4d 0.500 0.750 0.344
Ge 4d 0.000 0.752 0.394
Ge 2b 0.500 0.000 0.175
Ge 2a 0.000 0.000 0.208
Ge 2b 0.500 0.000 0.295
Ge 2a 0.000 0.000 0.344
Ge 2a 0.000 0.000 0.485
Ge 4d 0.500 0.752 0.426
Ge 4d 0.500 0.780 0.012
Ge 4d 0.500 0.703 0.089
Ge 2a 0.500 0.500 0.177
Ge 2b 0.000 0.500 0.209
Ge 2a 0.500 0.500 0.295
Ge 2b 0.000 0.500 0.345
Ge 2b 0.000 0.500 0.479
Ba has 8 neighbours at 3.19–3.77 Å; Ti has 11 to 14 neighbours at 2.50–3.66 Å; Ge has 7 to 9 neighbours at 2.43–3.62 Å.
